# A comparison of methods: Ta3Al5Te12N2 (part 1 of 2)

The nominal charges in Ta3Al5Te12N2 are Ta +5, Al +3, Te -2 and N -3.

VASP's OUTCAR for polymorph S1, relaxed in r2SCAN+D3(BJ)
  FREE ENERGIE OF THE ION-ELECTRON SYSTEM (eV)
  ---------------------------------------------------
  free  energy   TOTEN  =     -1052.01357113 eV
  energy  without entropy=    -1052.01357112  energy(sigma->0) =    -1052.01357113
 Edisp (eV)   -7.09875
  in kB      -0.78368    -0.40931    -0.44401     0.02028     0.05892     0.02020
  external pressure =       -0.55 kB  Pullay stress =        0.00 kB
 VOLUME and BASIS-vectors are now :
 -----------------------------------------------------------------------------
  energy-cutoff  :      600.00
  volume of cell :     1305.60
      direct lattice vectors                 reciprocal lattice vectors
     7.875140113  0.008464562 -0.000693912     0.126972376  0.009636111  0.009825881
    -0.806673487 10.629873879 -0.000549602    -0.000100043  0.094067527  0.012090642
    -1.054653927 -2.005618708 15.595373880     0.000005646  0.000003744  0.064122442
  length of vectors
     7.875144693 10.660438129 15.759139816     0.127716040  0.094841411  0.064122443

VASP's OUTCAR for polymorph S1, relaxed in r2SCAN+D4
  FREE ENERGIE OF THE ION-ELECTRON SYSTEM (eV)
  ---------------------------------------------------
  free  energy   TOTEN  =     -1050.08149710 eV
  energy  without entropy=    -1050.08149710  energy(sigma->0) =    -1050.08149710
  Edisp (eV):   -5.07113
  in kB      -0.51133    -0.22336    -0.23547     0.00590     0.04083     0.02505
  external pressure =       -0.32 kB  Pullay stress =        0.00 kB
 VOLUME and BASIS-vectors are now :
 -----------------------------------------------------------------------------
  energy-cutoff  :      600.00
  volume of cell :     1328.16
      direct lattice vectors                 reciprocal lattice vectors
     7.895986369  0.010939056  0.000488912     0.126631614  0.010404369  0.009587706
    -0.878042384 10.690013808 -0.003642440    -0.000130396  0.093538985  0.013049470
    -1.010802576 -2.196418263 15.733889872    -0.000003965  0.000021331  0.063559797
  length of vectors
     7.895993961 10.726013561 15.918582398     0.127419546  0.094444943  0.063559801

VASP's OUTCAR for polymorph S1, relaxed in r2SCAN+rVV10
  FREE ENERGIE OF THE ION-ELECTRON SYSTEM (eV)
  ---------------------------------------------------
  free  energy   TOTEN  =     -1036.22822429 eV
  energy  without entropy=    -1036.22822429  energy(sigma->0) =    -1036.22822429
  in kB      -0.73582    -0.28507    -0.40831     0.01453     0.06332     0.03034
  external pressure =       -0.48 kB  Pullay stress =        0.00 kB
 VOLUME and BASIS-vectors are now :
 -----------------------------------------------------------------------------
  energy-cutoff  :      600.00
  volume of cell :     1313.01
      direct lattice vectors                 reciprocal lattice vectors
     7.885650818  0.011340683 -0.003150185     0.126802902  0.009498283  0.009879986
    -0.797734233 10.646704473  0.002996794    -0.000130184  0.093912588  0.012205118
    -1.066067949 -2.033759675 15.637444529     0.000025570 -0.000016084  0.063948719
  length of vectors
     7.885659602 10.676549303 15.805136845     0.127541395  0.094702461  0.063948726

VASP's OUTCAR for polymorph S3, relaxed in r2SCAN+D3(BJ)
  FREE ENERGIE OF THE ION-ELECTRON SYSTEM (eV)
  ---------------------------------------------------
  free  energy   TOTEN  =     -1051.89077398 eV
  energy  without entropy=    -1051.89072658  energy(sigma->0) =    -1051.89075028
 Edisp (eV)   -7.08711
  in kB      -0.42482    -0.33036    -0.35194     0.00643     0.01809     0.04314
  external pressure =       -0.37 kB  Pullay stress =        0.00 kB
 VOLUME and BASIS-vectors are now :
 -----------------------------------------------------------------------------
  energy-cutoff  :      600.00
  volume of cell :     1308.46
      direct lattice vectors                 reciprocal lattice vectors
     7.870029993  0.019156823 -0.004002692     0.127041964  0.011107244  0.009204927
    -0.931046495 10.643939690  0.006207354    -0.000222312  0.093923492  0.012410225
    -0.950880619 -2.065626440 15.616110936     0.000032652 -0.000034487  0.064033857
  length of vectors
     7.870054326 10.684584139 15.780808196     0.127858367  0.094740094  0.064033874

VASP's OUTCAR for polymorph S3, relaxed in r2SCAN+D4
  FREE ENERGIE OF THE ION-ELECTRON SYSTEM (eV)
  ---------------------------------------------------
  free  energy   TOTEN  =     -1049.96609195 eV
  energy  without entropy=    -1049.96587716  energy(sigma->0) =    -1049.96598455
  Edisp (eV):   -5.04984
  in kB      -0.67646    -0.44070    -0.51922    -0.04361     0.02029    -0.00579
  external pressure =       -0.55 kB  Pullay stress =        0.00 kB
 VOLUME and BASIS-vectors are now :
 -----------------------------------------------------------------------------
  energy-cutoff  :      600.00
  volume of cell :     1335.26
      direct lattice vectors                 reciprocal lattice vectors
     7.893976528  0.013782870 -0.002176739     0.126660231  0.012064273  0.008807100
    -1.020223769 10.716972560 -0.008027723    -0.000159214  0.093304818  0.013404781
    -0.881308788 -2.268953670 15.782726776     0.000017388  0.000049122  0.063368440
  length of vectors
     7.893988861 10.765427156 15.969324357     0.127537939  0.094262944  0.063368462

VASP's OUTCAR for polymorph S3, relaxed in r2SCAN+rVV10
  FREE ENERGIE OF THE ION-ELECTRON SYSTEM (eV)
  ---------------------------------------------------
  free  energy   TOTEN  =     -1036.10760214 eV
  energy  without entropy=    -1036.10753608  energy(sigma->0) =    -1036.10756911
  in kB      -0.57183    -0.28102    -0.29255    -0.01881     0.00750     0.02198
  external pressure =       -0.38 kB  Pullay stress =        0.00 kB
 VOLUME and BASIS-vectors are now :
 -----------------------------------------------------------------------------
  energy-cutoff  :      600.00
  volume of cell :     1316.77
      direct lattice vectors                 reciprocal lattice vectors
     7.879569668  0.018343041 -0.004113925     0.126890360  0.010751050  0.009392558
    -0.903652515 10.664939712  0.000584558    -0.000211707  0.093746557  0.012503321
    -0.982440008 -2.091747341 15.666727873     0.000033328 -0.000000675  0.063831538
  length of vectors
     7.879592093 10.703155014 15.836254531     0.127690911  0.094576926  0.063831546

VASP's OUTCAR for polymorph S5, relaxed in r2SCAN+D3(BJ)
  FREE ENERGIE OF THE ION-ELECTRON SYSTEM (eV)
  ---------------------------------------------------
  free  energy   TOTEN  =     -1051.83383221 eV
  energy  without entropy=    -1051.83383221  energy(sigma->0) =    -1051.83383221
 Edisp (eV)   -7.06672
  in kB      -0.09915    -0.37032    -0.34431     0.00683     0.02679     0.04447
  external pressure =       -0.27 kB  Pullay stress =        0.00 kB
 VOLUME and BASIS-vectors are now :
 -----------------------------------------------------------------------------
  energy-cutoff  :      600.00
  volume of cell :     1306.96
      direct lattice vectors                 reciprocal lattice vectors
     7.833311982  0.003746839 -0.000252169     0.127655663  0.009299486  0.005855069
    -0.788431234 10.818218536  0.007487508    -0.000043831  0.092425332  0.011752708
    -0.564426953 -1.961166711 15.420850520     0.000002109 -0.000044725  0.064841656
  length of vectors
     7.833312882 10.846913486 15.555300814     0.128127790  0.093169577  0.064841671

VASP's OUTCAR for polymorph S5, relaxed in r2SCAN+D4
  FREE ENERGIE OF THE ION-ELECTRON SYSTEM (eV)
  ---------------------------------------------------
  free  energy   TOTEN  =     -1049.92535284 eV
  energy  without entropy=    -1049.92535284  energy(sigma->0) =    -1049.92535284
  Edisp (eV):   -5.05640
  in kB      -0.42771    -0.37279    -0.29759    -0.03380     0.01538    -0.00639
  external pressure =       -0.37 kB  Pullay stress =        0.00 kB
 VOLUME and BASIS-vectors are now :
 -----------------------------------------------------------------------------
  energy-cutoff  :      600.00
  volume of cell :     1330.36
      direct lattice vectors                 reciprocal lattice vectors
     7.851923712 -0.003786990  0.004051008     0.127359405  0.010260577  0.005561145
    -0.877074575 10.886382579  0.000563283     0.000037748  0.091860262  0.012706957
    -0.506160191 -2.152715434 15.563765856    -0.000033151 -0.000005995  0.064249894
  length of vectors
     7.851925671 10.921656733 15.720088725     0.127893017  0.092734976  0.064249903

VASP's OUTCAR for polymorph S5, relaxed in r2SCAN+rVV10
  FREE ENERGIE OF THE ION-ELECTRON SYSTEM (eV)
  ---------------------------------------------------
  free  energy   TOTEN  =     -1036.04633948 eV
  energy  without entropy=    -1036.04633948  energy(sigma->0) =    -1036.04633948
  in kB      -0.02646    -0.29923    -0.27345     0.01628     0.05922     0.03923
  external pressure =       -0.20 kB  Pullay stress =        0.00 kB
 VOLUME and BASIS-vectors are now :
 -----------------------------------------------------------------------------
  energy-cutoff  :      600.00
  volume of cell :     1314.80
      direct lattice vectors                 reciprocal lattice vectors
     7.842399269  0.011027950  0.002277041     0.127497094  0.009378001  0.005913086
    -0.798470494 10.843584514  0.018860408    -0.000133116  0.092189786  0.011981253
    -0.569000053 -2.009488433 15.455692614    -0.000018621 -0.000113880  0.064685588
  length of vectors
     7.842407353 10.872958933 15.596161034     0.127978203  0.092965181  0.064685691

VASP's OUTCAR for polymorph S9, relaxed in r2SCAN+D3(BJ)
  FREE ENERGIE OF THE ION-ELECTRON SYSTEM (eV)
  ---------------------------------------------------
  free  energy   TOTEN  =     -1051.80047914 eV
  energy  without entropy=    -1051.80047914  energy(sigma->0) =    -1051.80047914
 Edisp (eV)   -6.84516
  in kB      -0.19085    -0.34776    -0.39551    -0.08070     0.02384     0.01867
  external pressure =       -0.31 kB  Pullay stress =        0.00 kB
 VOLUME and BASIS-vectors are now :
 -----------------------------------------------------------------------------
  energy-cutoff  :      600.00
  volume of cell :     1351.15
      direct lattice vectors                 reciprocal lattice vectors
     7.826858681  0.003380425 -0.003881703     0.127761205 -0.011769460 -0.018262893
     0.984875653 10.708480561 -0.011177359    -0.000048713  0.093370760 -0.016909964
     2.572919214  2.920281070 16.117333129     0.000030736  0.000061918  0.062028879
  length of vectors
     7.826860373 10.753681273 16.580602582     0.129595443  0.094889663  0.062028917

VASP's OUTCAR for polymorph S9, relaxed in r2SCAN+D4
  FREE ENERGIE OF THE ION-ELECTRON SYSTEM (eV)
  ---------------------------------------------------
  free  energy   TOTEN  =     -1049.96284304 eV
  energy  without entropy=    -1049.96284303  energy(sigma->0) =    -1049.96284304
  Edisp (eV):   -4.91429
  in kB       0.02621    -0.26233    -0.21805    -0.06841    -0.01589     0.04025
  external pressure =       -0.15 kB  Pullay stress =        0.00 kB
 VOLUME and BASIS-vectors are now :
 -----------------------------------------------------------------------------
  energy-cutoff  :      600.00
  volume of cell :     1374.14
      direct lattice vectors                 reciprocal lattice vectors
     7.841749473  0.007459052 -0.001853857     0.127530353 -0.012773515 -0.018448807
     1.078187586 10.781720458 -0.011861341    -0.000092488  0.092738931 -0.018083432
     2.668466643  3.171377614 16.250419804     0.000014481  0.000066234  0.061521568
  length of vectors
     7.841753240 10.835502997 16.770643816     0.129489428  0.094485599  0.061521605

VASP's OUTCAR for polymorph S9, relaxed in r2SCAN+rVV10
  FREE ENERGIE OF THE ION-ELECTRON SYSTEM (eV)
  ---------------------------------------------------
  free  energy   TOTEN  =     -1036.03174061 eV
  energy  without entropy=    -1036.03174061  energy(sigma->0) =    -1036.03174061
  in kB       0.02534    -0.30120    -0.17882    -0.04986    -0.03937     0.02222
  external pressure =       -0.15 kB  Pullay stress =        0.00 kB
 VOLUME and BASIS-vectors are now :
 -----------------------------------------------------------------------------
  energy-cutoff  :      600.00
  volume of cell :     1358.35
      direct lattice vectors                 reciprocal lattice vectors
     7.833819137  0.000891650 -0.006036726     0.127638982 -0.011754503 -0.018185264
     0.986250467 10.729039832 -0.012676432    -0.000023792  0.093186956 -0.017110325
     2.575090853  2.967142944 16.156195493     0.000047673  0.000068724  0.061875540
  length of vectors
     7.833821514 10.774281711 16.627016658     0.129462666  0.094744776  0.061875597

VASP's OUTCAR for polymorph S11, relaxed in r2SCAN+D3(BJ)
  FREE ENERGIE OF THE ION-ELECTRON SYSTEM (eV)
  ---------------------------------------------------
  free  energy   TOTEN  =     -1051.76388154 eV
  energy  without entropy=    -1051.76388154  energy(sigma->0) =    -1051.76388154
 Edisp (eV)   -6.89130
  in kB      -0.15609    -0.33532    -0.31039     0.00981    -0.01565     0.00763
  external pressure =       -0.27 kB  Pullay stress =        0.00 kB
 VOLUME and BASIS-vectors are now :
 -----------------------------------------------------------------------------
  energy-cutoff  :      600.00
  volume of cell :     1341.25
      direct lattice vectors                 reciprocal lattice vectors
     7.859170144  0.003795329  0.002864548     0.127259771 -0.038791516 -0.003129714
     3.247196219 10.653578150 -0.009904021    -0.000038936  0.093860744 -0.017534295
     1.306298778  2.993049207 16.018834284    -0.000022781  0.000064968  0.062416234
  length of vectors
     7.859171583 11.137464198 16.348327494     0.133077519  0.095484513  0.062416272

VASP's OUTCAR for polymorph S11, relaxed in r2SCAN+D4
  FREE ENERGIE OF THE ION-ELECTRON SYSTEM (eV)
  ---------------------------------------------------
  free  energy   TOTEN  =     -1049.90155380 eV
  energy  without entropy=    -1049.90155380  energy(sigma->0) =    -1049.90155380
  Edisp (eV):   -4.93867
  in kB       0.07366    -0.35609    -0.25911     0.02047    -0.05016     0.02477
  external pressure =       -0.18 kB  Pullay stress =        0.00 kB
 VOLUME and BASIS-vectors are now :
 -----------------------------------------------------------------------------
  energy-cutoff  :      600.00
  volume of cell :     1365.60
      direct lattice vectors                 reciprocal lattice vectors
     7.870687267  0.008427528  0.005339198     0.127096404 -0.038260614 -0.002547735
     3.228894450 10.726802997 -0.013029728    -0.000087171  0.093228003 -0.018652549
     1.298926325  3.237686237 16.176330514    -0.000042020  0.000087722  0.061804534
  length of vectors
     7.870693590 11.202242261 16.548217144     0.132754892  0.095075685  0.061804610

VASP's OUTCAR for polymorph S11, relaxed in r2SCAN+rVV10
  FREE ENERGIE OF THE ION-ELECTRON SYSTEM (eV)
  ---------------------------------------------------
  free  energy   TOTEN  =     -1035.98154514 eV
  energy  without entropy=    -1035.98154514  energy(sigma->0) =    -1035.98154514
  in kB       0.01481    -0.37259    -0.24284     0.01678     0.02313     0.01841
  external pressure =       -0.20 kB  Pullay stress =        0.00 kB
 VOLUME and BASIS-vectors are now :
 -----------------------------------------------------------------------------
  energy-cutoff  :      600.00
  volume of cell :     1349.06
      direct lattice vectors                 reciprocal lattice vectors
     7.865554539  0.007953037  0.004184511     0.127177530 -0.038848339 -0.003067149
     3.259814807 10.673135058 -0.019032989    -0.000085294  0.093687606 -0.017736285
     1.317196136  3.043374593 16.069551052    -0.000033218  0.000121081  0.062209284
  length of vectors
     7.865559673 11.159864103 16.408156679     0.133014003  0.095351720  0.062209410

VASP's OUTCAR for polymorph S8, relaxed in r2SCAN+D3(BJ)
  FREE ENERGIE OF THE ION-ELECTRON SYSTEM (eV)
  ---------------------------------------------------
  free  energy   TOTEN  =     -1051.74479546 eV
  energy  without entropy=    -1051.74457493  energy(sigma->0) =    -1051.74468520
 Edisp (eV)   -7.02462
  in kB       0.07317     0.12992     0.11412     0.02531     0.01710     0.00666
  external pressure =        0.11 kB  Pullay stress =        0.00 kB
 VOLUME and BASIS-vectors are now :
 -----------------------------------------------------------------------------
  energy-cutoff  :      600.00
  volume of cell :     1319.85
      direct lattice vectors                 reciprocal lattice vectors
     7.840305366  0.018690137 -0.013094066     0.127553820  0.006296341  0.013638069
    -0.514365344 10.447829295 -0.012746007    -0.000203051  0.095722026  0.015050584
    -1.597945097 -2.537453881 16.116701036     0.000103471  0.000080818  0.062070421
  length of vectors
     7.840338578 10.460490961 16.393295978     0.128435267  0.096898234  0.062070559

VASP's OUTCAR for polymorph S8, relaxed in r2SCAN+D4
  FREE ENERGIE OF THE ION-ELECTRON SYSTEM (eV)
  ---------------------------------------------------
  free  energy   TOTEN  =     -1049.84711135 eV
  energy  without entropy=    -1049.84589278  energy(sigma->0) =    -1049.84650206
  Edisp (eV):   -4.99549
  in kB      -0.62969    -0.18009    -0.06461    -0.01236    -0.01379     0.01688
  external pressure =       -0.29 kB  Pullay stress =        0.00 kB
 VOLUME and BASIS-vectors are now :
 -----------------------------------------------------------------------------
  energy-cutoff  :      600.00
  volume of cell :     1350.71
      direct lattice vectors                 reciprocal lattice vectors
     7.871094058  0.008989423 -0.004266443     0.127046706  0.006681879  0.013276250
    -0.552577707 10.542839671 -0.018288696    -0.000099542  0.094874088  0.016256283
    -1.554604687 -2.791426090 16.281659219     0.000033179  0.000108320  0.061440541
  length of vectors
     7.871100348 10.557326600 16.592205467     0.127913142  0.096256788  0.061440645

VASP's OUTCAR for polymorph S8, relaxed in r2SCAN+rVV10
  FREE ENERGIE OF THE ION-ELECTRON SYSTEM (eV)
  ---------------------------------------------------
  free  energy   TOTEN  =     -1035.97262130 eV
  energy  without entropy=    -1035.97228647  energy(sigma->0) =    -1035.97245389
  in kB      -0.44160    -0.16733    -0.14319     0.02844     0.06534     0.03590
  external pressure =       -0.25 kB  Pullay stress =        0.00 kB
 VOLUME and BASIS-vectors are now :
 -----------------------------------------------------------------------------
  energy-cutoff  :      600.00
  volume of cell :     1332.16
      direct lattice vectors                 reciprocal lattice vectors
     7.853690714  0.016030152 -0.010507360     0.127334686  0.006067218  0.013752408
    -0.496560612 10.478095577 -0.024977561    -0.000174348  0.095465464  0.015327131
    -1.625086154 -2.603140507 16.195248037     0.000082345  0.000151171  0.061779068
  length of vectors
     7.853714103 10.489884806 16.483425144     0.128218806  0.096688191  0.061779308

VASP's OUTCAR for polymorph S16, relaxed in r2SCAN+D3(BJ)
  FREE ENERGIE OF THE ION-ELECTRON SYSTEM (eV)
  ---------------------------------------------------
  free  energy   TOTEN  =     -1051.89287571 eV
  energy  without entropy=    -1051.89287571  energy(sigma->0) =    -1051.89287571
 Edisp (eV)   -6.98228
  in kB      -0.20904    -0.30603    -0.17270    -0.01312     0.00999     0.08058
  external pressure =       -0.23 kB  Pullay stress =        0.00 kB
 VOLUME and BASIS-vectors are now :
 -----------------------------------------------------------------------------
  energy-cutoff  :      600.00
  volume of cell :     1324.27
      direct lattice vectors                 reciprocal lattice vectors
     7.858429412  0.011686234  0.002303887     0.127246591  0.000920291  0.013408159
    -0.084308268 11.144928119  0.035154971    -0.000135901  0.089698877  0.008562250
    -1.582255183 -1.445223085 15.115169990    -0.000019079 -0.000208763  0.066136742
  length of vectors
     7.858438439 11.145302443 15.266321268     0.127954369  0.090106710  0.066137075

VASP's OUTCAR for polymorph S16, relaxed in r2SCAN+D4
  FREE ENERGIE OF THE ION-ELECTRON SYSTEM (eV)
  ---------------------------------------------------
  free  energy   TOTEN  =     -1050.01280956 eV
  energy  without entropy=    -1050.01280956  energy(sigma->0) =    -1050.01280956
  Edisp (eV):   -5.00576
  in kB      -0.33669    -0.34685    -0.27519     0.00760     0.01248     0.03296
  external pressure =       -0.32 kB  Pullay stress =        0.00 kB
 VOLUME and BASIS-vectors are now :
 -----------------------------------------------------------------------------
  energy-cutoff  :      600.00
  volume of cell :     1347.62
      direct lattice vectors                 reciprocal lattice vectors
     7.874151241  0.008510470  0.005600338     0.126987311  0.000751544  0.013625774
    -0.070642042 11.245600337  0.038095729    -0.000102766  0.088891150  0.009407753
    -1.622721677 -1.611839898 15.212084600    -0.000046493 -0.000222887  0.065708634
  length of vectors
     7.874157832 11.245886738 15.383067684     0.127718455  0.089387655  0.065709028

VASP's OUTCAR for polymorph S16, relaxed in r2SCAN+rVV10
  FREE ENERGIE OF THE ION-ELECTRON SYSTEM (eV)
  ---------------------------------------------------
  free  energy   TOTEN  =     -1036.11973395 eV
  energy  without entropy=    -1036.11973395  energy(sigma->0) =    -1036.11973395
  in kB      -0.28415    -0.30541    -0.27122     0.01173     0.03691     0.08276
  external pressure =       -0.29 kB  Pullay stress =        0.00 kB
 VOLUME and BASIS-vectors are now :
 -----------------------------------------------------------------------------
  energy-cutoff  :      600.00
  volume of cell :     1333.04
      direct lattice vectors                 reciprocal lattice vectors
     7.868234555  0.012374441  0.002163069     0.127088227  0.000893878  0.013389246
    -0.081899922 11.177994441  0.031125911    -0.000143046  0.089436243  0.008689306
    -1.585938887 -1.474639564 15.151884411    -0.000017849 -0.000183853  0.065978630
  length of vectors
     7.868244583 11.178337808 15.305860486     0.127794712  0.089857476  0.065978889

VASP's OUTCAR for polymorph S13, relaxed in r2SCAN+D3(BJ)
  FREE ENERGIE OF THE ION-ELECTRON SYSTEM (eV)
  ---------------------------------------------------
  free  energy   TOTEN  =     -1051.83872525 eV
  energy  without entropy=    -1051.83872525  energy(sigma->0) =    -1051.83872525
 Edisp (eV)   -7.00650
  in kB      -0.16854    -0.37330    -0.41213    -0.00696    -0.00235     0.00820
  external pressure =       -0.32 kB  Pullay stress =        0.00 kB
 VOLUME and BASIS-vectors are now :
 -----------------------------------------------------------------------------
  energy-cutoff  :      600.00
  volume of cell :     1322.63
      direct lattice vectors                 reciprocal lattice vectors
     7.889977932  0.019665474 -0.015435486     0.126775937 -0.000187575  0.016562779
     0.013119545 11.293478102  0.027479025    -0.000205823  0.088528474  0.007581132
    -1.941221717 -1.275694120 14.844182043     0.000132207 -0.000164076  0.067369649
  length of vectors
     7.890017538 11.293519153 15.024828710     0.127853428  0.088852724  0.067369978

VASP's OUTCAR for polymorph S13, relaxed in r2SCAN+D4
  FREE ENERGIE OF THE ION-ELECTRON SYSTEM (eV)
  ---------------------------------------------------
  free  energy   TOTEN  =     -1049.94130352 eV
  energy  without entropy=    -1049.94130352  energy(sigma->0) =    -1049.94130352
  Edisp (eV):   -5.01963
  in kB      -0.22682    -0.44523    -0.41932    -0.01497    -0.05169    -0.02083
  external pressure =       -0.36 kB  Pullay stress =        0.00 kB
 VOLUME and BASIS-vectors are now :
 -----------------------------------------------------------------------------
  energy-cutoff  :      600.00
  volume of cell :     1344.21
      direct lattice vectors                 reciprocal lattice vectors
     7.907826561  0.020650954 -0.014887345     0.126489432 -0.000366928  0.016719510
     0.028259921 11.400635771  0.036402310    -0.000213454  0.087688577  0.008254990
    -1.974834477 -1.408381884 14.909463122     0.000126823 -0.000214463  0.067068036
  length of vectors
     7.907867539 11.400728912 15.105482493     0.127590176  0.088076541  0.067068499

VASP's OUTCAR for polymorph S13, relaxed in r2SCAN+rVV10
  FREE ENERGIE OF THE ION-ELECTRON SYSTEM (eV)
  ---------------------------------------------------
  free  energy   TOTEN  =     -1036.09675184 eV
  energy  without entropy=    -1036.09028701  energy(sigma->0) =    -1036.09351943
  in kB      -0.57657    -0.34571    -0.53496    -0.02020     0.00102     0.01726
  external pressure =       -0.49 kB  Pullay stress =        0.00 kB
 VOLUME and BASIS-vectors are now :
 -----------------------------------------------------------------------------
  energy-cutoff  :      600.00
  volume of cell :     1331.24
      direct lattice vectors                 reciprocal lattice vectors
     7.900599897 -0.021415600 -0.019466418     0.126528456 -0.000752537 -0.017115495
     0.074637205 11.344719805  0.052958683     0.000221839  0.088177820 -0.006971902
     2.016106487  1.169293766 14.852909605     0.000165039 -0.000315388  0.067329303
  length of vectors
     7.900652904 11.345088928 15.034655201     0.127683032  0.088453291  0.067330244

VASP's OUTCAR for polymorph S7, relaxed in r2SCAN+D3(BJ)
  FREE ENERGIE OF THE ION-ELECTRON SYSTEM (eV)
  ---------------------------------------------------
  free  energy   TOTEN  =     -1051.75254936 eV
  energy  without entropy=    -1051.75254936  energy(sigma->0) =    -1051.75254936
 Edisp (eV)   -7.01656
  in kB      -0.70047    -0.19918    -0.43014     0.04048     0.01821     0.01585
  external pressure =       -0.44 kB  Pullay stress =        0.00 kB
 VOLUME and BASIS-vectors are now :
 -----------------------------------------------------------------------------
  energy-cutoff  :      600.00
  volume of cell :     1320.88
      direct lattice vectors                 reciprocal lattice vectors
     7.851663082 -0.008464392 -0.003991277     0.127345518 -0.006812962 -0.017093814
     0.560232285 10.463295293  0.003336597     0.000095795  0.095571595 -0.014231481
     2.285963507  2.391681479 16.076738183     0.000031595 -0.000021527  0.062200382
  length of vectors
     7.851668659 10.478283243 16.413630923     0.128668162  0.096625431  0.062200394

VASP's OUTCAR for polymorph S7, relaxed in r2SCAN+D4
  FREE ENERGIE OF THE ION-ELECTRON SYSTEM (eV)
  ---------------------------------------------------
  free  energy   TOTEN  =     -1049.85083259 eV
  energy  without entropy=    -1049.85083259  energy(sigma->0) =    -1049.85083259
  Edisp (eV):   -5.00202
  in kB      -0.39220    -0.42810    -0.38383    -0.02319    -0.02857     0.02501
  external pressure =       -0.40 kB  Pullay stress =        0.00 kB
 VOLUME and BASIS-vectors are now :
 -----------------------------------------------------------------------------
  energy-cutoff  :      600.00
  volume of cell :     1348.15
      direct lattice vectors                 reciprocal lattice vectors
     7.870971822 -0.003001983  0.001530237     0.127049757 -0.007030016 -0.017094424
     0.584704138 10.562309993  0.001948625     0.000039113  0.094676944 -0.015449980
     2.328337073  2.645403127 16.216833629    -0.000011993 -0.000010713  0.061667788
  length of vectors
     7.870972544 10.578481702 16.595330794     0.128387231  0.095929282  0.061667790
